# Adsorption in HSE06 for S2: RbXeF3

Its self-consistent runs, the preliminary ones and those for corrections included. Energies and band edges depend on the cutoff and k-points, and different programs and functionals share no zero. A gap that is reported also takes in k-points off these meshes
| Program | Functional | Cutoff (eV) | Cell | Å³/atom | k-points | Energy (eV) | Band edges on its mesh (eV) | Pressure (GPa) | Largest force (eV/Å) |
| --- | --- | --- | --- | --- | --- | --- | --- | --- | --- |
| Our DFT code | r2scan+rvv10 | 500 | Rb4Xe4F12 | 20.596 | 12 | −44460.21291 | 2.6514 4.4691 | −0.226 | 0.0753 |
| Our DFT code | r2scan+rvv10 | 500 | Rb4Xe4F12 | 20.529 | 12 | −44460.21457 | 2.6886 4.5331 | −0.001 | 0.0013 |
| Our DFT code | r2scan+rvv10 | 500 | Rb4Xe4F12 | 20.529 | 27 | −44460.21471 | 2.6886 4.5272 | −0.002 | 0.0013 |
| Our DFT code | r2scan+rvv10 | 500 | F36Rb12Xe12 | 53.464 | 4 | −133376.42723 | −2.2677 −1.0464 | −0.004 | 0.0121 |
| Our DFT code | r2scan+rvv10 (spin) | 500 | F36Rb12Xe12H1 | 52.587 | 2 | −133393.69836 |  | 0.232 | 1.0150 |
| Our DFT code | r2scan+rvv10 (spin) | 500 | F36Rb12Xe12H1 | 52.587 | 2 | −133393.69836 |  | 0.232 | 1.0149 |
| Our DFT code | r2scan+rvv10 | 500 | F36Rb12Xe12H1 | 52.587 | 4 | −133394.37751 |  | 0.095 | 0.5667 |
| Our DFT code | r2scan+rvv10 (spin) | 500 | F36Rb12Xe12H1 | 52.587 | 2 | −133394.68978 | −2.4995 −1.2886 | 0.095 | 0.5678 |
| Our DFT code | r2scan+rvv10 (spin) | 500 | F36Rb12Xe12H1 | 52.587 | 2 | −133394.68978 | −2.4996 −1.2886 | 0.095 | 0.5678 |
| Our DFT code | r2scan+rvv10 (spin) | 500 | F36Rb12Xe12H1 | 52.587 | 4 | −133394.68909 | −2.4994 −1.2803 | 0.089 | 0.5720 |
| Our DFT code | r2scan+rvv10 (spin) | 500 | F36Rb12Xe12H1 | 52.587 | 6 | −133394.68921 | −2.4995 −1.2965 | 0.089 | 0.5719 |
| Our DFT code | r2scan+rvv10 | 500 | F36Rb12Xe12 | 53.464 | 6 | −133376.42735 | −2.2677 −1.0421 | −0.004 | 0.0122 |
| Our DFT code | r2scan+rvv10 | 500 | F36Rb12Xe12 | 53.464 | 4 | −133376.42517 | −2.2545 −1.0391 | −0.001 | 0.0523 |
| Our DFT code | r2scan+rvv10 | 500 | F36Rb12Xe12 | 53.464 | 4 | −133376.42723 | −2.2677 −1.0465 | −0.004 | 0.0122 |
| Our DFT code | r2scan+rvv10 | 500 | H2 | 975.000 | 1 | −31.80144 | −10.7585 0.1427 | 0.000 | 0.0074 |
| Our DFT code | hse06+d4 (spin) | 420 | F36Rb12Xe12H1 | 52.587 | 2 | −133167.85257 |  |  | 0.7170 |
| Our DFT code | r2scan+rvv10 (spin) | 500 | F36Rb12Xe12H1 | 52.587 | 2 | −133394.68926 |  |  | 0.5719 |
| Our DFT code | r2scan+rvv10 (spin) | 500 | F36Rb12Xe12H1 | 52.587 | 6 | −133394.68921 |  |  | 0.5719 |
| Our DFT code | r2scan+rvv10 | 500 | F36Rb12Xe12 | 53.464 | 2 | −133376.42752 | −2.2681 −1.0354 |  | 0.0121 |
| Our DFT code | r2scan+rvv10 | 500 | F36Rb12Xe12 | 53.464 | 6 | −133376.42735 | −2.2677 −1.0421 |  | 0.0122 |
| Our DFT code | hse06+d4 | 420 | F36Rb12Xe12 | 53.464 | 2 | −133149.57992 | −3.2707 −0.6419 |  | 0.5564 |
| Our DFT code | hse06+d4 | 420 | H2 | 975.000 | 1 | −31.79664 | −11.5702 −0.0797 |  | 0.1274 |
| Our DFT code | hse06+d4 (spin) | 420 | F36Rb12Xe12H1 | 52.587 | 2 | −133167.97197 |  |  | 0.7008 |
| Our DFT code | r2scan+rvv10 (spin) | 500 | F36Rb12Xe12H1 | 52.587 | 2 | −133394.57084 |  |  | 0.6936 |
| Our DFT code | r2scan+rvv10 (spin) | 500 | F36Rb12Xe12H1 | 52.587 | 6 | −133394.57074 |  |  | 0.6936 |
| Our DFT code | hse06+d4 (spin) | 420 | F36Rb12Xe12H1 | 52.587 | 2 | −133167.97274 |  |  | 0.7005 |
| Our DFT code | r2scan+rvv10 (spin) | 500 | F36Rb12Xe12H1 | 52.587 | 2 | −133394.57419 |  |  | 0.6817 |
| Our DFT code | r2scan+rvv10 (spin) | 500 | F36Rb12Xe12H1 | 52.587 | 6 | −133394.57409 |  |  | 0.6817 |
| Our DFT code | hse06+d4 | 420 | F36Rb12Xe12 | 53.464 | 2 | −133149.71455 | −3.2578 −0.6162 |  | 0.5606 |
| Our DFT code | r2scan+rvv10 | 500 | F36Rb12Xe12 | 53.464 | 2 | −133376.29744 | −2.2532 −1.0117 |  | 0.5430 |
| Our DFT code | r2scan+rvv10 | 500 | F36Rb12Xe12 | 53.464 | 6 | −133376.29726 | −2.2529 −1.0122 |  | 0.5430 |
| Our DFT code | hse06+d4 (spin) | 420 | F36Rb12Xe12H1 | 52.587 | 2 | −133167.97322 |  |  | 0.7017 |
| Our DFT code | r2scan+rvv10 (spin) | 500 | F36Rb12Xe12H1 | 52.587 | 2 | −133394.56558 |  |  | 0.7098 |
| Our DFT code | r2scan+rvv10 (spin) | 500 | F36Rb12Xe12H1 | 52.587 | 6 | −133394.56548 |  |  | 0.7098 |

Further known sources of error: the slab's atoms that were held still.
